# A comparison of methods: Ho2Re3H18 (part 1 of 2)

The nominal charges in Ho2Re3H18 are Ho +3, Re +4 and H -1.

VASP's OUTCAR for polymorph S1, relaxed in r2SCAN+D3(BJ)
  FREE ENERGIE OF THE ION-ELECTRON SYSTEM (eV)
  ---------------------------------------------------
  free  energy   TOTEN  =      -593.54058242 eV
  energy  without entropy=     -593.51293763  energy(sigma->0) =     -593.52676002
 Edisp (eV)   -3.32955
  in kB      -4.76920    -4.99224    -4.01638    -0.00000    -0.00000    -0.02903
  external pressure =       -4.59 kB  Pullay stress =        0.00 kB
 VOLUME and BASIS-vectors are now :
 -----------------------------------------------------------------------------
  energy-cutoff  :      600.00
  volume of cell :      357.55
      direct lattice vectors                 reciprocal lattice vectors
     5.140432445 -3.697372216  0.003854409     0.097254543 -0.135231178  0.018054939
     5.140432445  3.697372216  0.003854409     0.097254543  0.135231178  0.018054939
    -1.745993383  0.000000000  9.404949316    -0.000079715 -0.000000000  0.106312196
  length of vectors
     6.332031419  6.332031419  9.565645014     0.167546705  0.167546705  0.106312226

VASP's OUTCAR for polymorph S1, relaxed in r2SCAN+D4
  FREE ENERGIE OF THE ION-ELECTRON SYSTEM (eV)
  ---------------------------------------------------
  free  energy   TOTEN  =      -592.81961392 eV
  energy  without entropy=     -592.79189704  energy(sigma->0) =     -592.80575548
  Edisp (eV):   -2.58952
  in kB      -5.27433    -5.48120    -4.33992    -0.00000    -0.00000     0.28586
  external pressure =       -5.03 kB  Pullay stress =        0.00 kB
 VOLUME and BASIS-vectors are now :
 -----------------------------------------------------------------------------
  energy-cutoff  :      600.00
  volume of cell :      359.80
      direct lattice vectors                 reciprocal lattice vectors
     5.150490466 -3.703390258  0.007547006     0.097051850 -0.135011426  0.017936950
     5.150490466  3.703390258  0.007547006     0.097051850  0.135011426  0.017936950
    -1.742671678  0.000000000  9.429112029    -0.000155359 -0.000000000  0.106025812
  length of vectors
     6.343714086  6.343714086  9.588798581     0.167238994  0.167238994  0.106025926

VASP's OUTCAR for polymorph S1, relaxed in r2SCAN+rVV10
  FREE ENERGIE OF THE ION-ELECTRON SYSTEM (eV)
  ---------------------------------------------------
  free  energy   TOTEN  =      -586.57775664 eV
  energy  without entropy=     -586.55007225  energy(sigma->0) =     -586.56391444
  in kB      -5.56298    -5.69765    -4.68653    -0.00000    -0.00000     0.30942
  external pressure =       -5.32 kB  Pullay stress =        0.00 kB
 VOLUME and BASIS-vectors are now :
 -----------------------------------------------------------------------------
  energy-cutoff  :      600.00
  volume of cell :      359.61
      direct lattice vectors                 reciprocal lattice vectors
     5.151127806 -3.706192409  0.000756943     0.097063464 -0.134909348  0.018090240
     5.151127806  3.706192409  0.000756943     0.097063464  0.134909348  0.018090240
    -1.755304434  0.000000000  9.418113023    -0.000015602 -0.000000000  0.106175474
  length of vectors
     6.345863253  6.345863253  9.580289483     0.167179858  0.167179858  0.106175475

VASP's OUTCAR for polymorph S3, relaxed in r2SCAN+D3(BJ)
  FREE ENERGIE OF THE ION-ELECTRON SYSTEM (eV)
  ---------------------------------------------------
  free  energy   TOTEN  =      -593.14224684 eV
  energy  without entropy=     -593.14224684  energy(sigma->0) =     -593.14224684
 Edisp (eV)   -3.48694
  in kB      -5.17240    -5.48520    -5.70516    -0.34346    -0.07305     0.05132
  external pressure =       -5.45 kB  Pullay stress =        0.00 kB
 VOLUME and BASIS-vectors are now :
 -----------------------------------------------------------------------------
  energy-cutoff  :      600.00
  volume of cell :      340.82
      direct lattice vectors                 reciprocal lattice vectors
     4.682576977 -0.003385122 -0.001648829     0.213516797 -0.060346236  0.007954179
     2.328308554  8.237706405 -0.002314769     0.000075162  0.121361736 -0.035706006
     0.405362804  2.598525374  8.833024170     0.000039876  0.000020539  0.113203637
  length of vectors
     4.682578491  8.560422472  9.216233998     0.222023331  0.126505318  0.113203646

VASP's OUTCAR for polymorph S3, relaxed in r2SCAN+D4
  FREE ENERGIE OF THE ION-ELECTRON SYSTEM (eV)
  ---------------------------------------------------
  free  energy   TOTEN  =      -592.36894193 eV
  energy  without entropy=     -592.36894193  energy(sigma->0) =     -592.36894193
  Edisp (eV):   -2.69252
  in kB      -5.40460    -4.83734    -5.55712    -0.26441     0.03879     0.00649
  external pressure =       -5.27 kB  Pullay stress =        0.00 kB
 VOLUME and BASIS-vectors are now :
 -----------------------------------------------------------------------------
  energy-cutoff  :      600.00
  volume of cell :      343.28
      direct lattice vectors                 reciprocal lattice vectors
     4.696739671 -0.002078496 -0.000849820     0.212888399 -0.060297163  0.007901660
     2.337669108  8.253300078 -0.001525574     0.000047165  0.121143710 -0.035626925
     0.408837906  2.603774807  8.854264724     0.000020441  0.000015086  0.112934546
  length of vectors
     4.696740208  8.577975365  9.238224693     0.221403826  0.126273824  0.112934548

VASP's OUTCAR for polymorph S3, relaxed in r2SCAN+rVV10
  FREE ENERGIE OF THE ION-ELECTRON SYSTEM (eV)
  ---------------------------------------------------
  free  energy   TOTEN  =      -586.17956695 eV
  energy  without entropy=     -586.17956695  energy(sigma->0) =     -586.17956695
  in kB      -5.53868    -5.56892    -6.02304    -0.20461    -0.12035    -0.08418
  external pressure =       -5.71 kB  Pullay stress =        0.00 kB
 VOLUME and BASIS-vectors are now :
 -----------------------------------------------------------------------------
  energy-cutoff  :      600.00
  volume of cell :      343.17
      direct lattice vectors                 reciprocal lattice vectors
     4.692636508 -0.002114493 -0.000880520     0.213074144 -0.060276856  0.007909155
     2.335560302  8.255967696 -0.000472868     0.000047885  0.121108918 -0.035634799
     0.408400385  2.605764074  8.856534470     0.000021186  0.000000473  0.112909865
  length of vectors
     4.692637067  8.579967642  9.240941516     0.221577176  0.126242667  0.112909867

VASP's OUTCAR for polymorph S10, relaxed in r2SCAN+D3(BJ)
  FREE ENERGIE OF THE ION-ELECTRON SYSTEM (eV)
  ---------------------------------------------------
  free  energy   TOTEN  =      -593.10902634 eV
  energy  without entropy=     -593.10902634  energy(sigma->0) =     -593.10902634
 Edisp (eV)   -3.46951
  in kB      -5.01899    -4.90939    -4.93104    -0.22019     0.09260    -0.03563
  external pressure =       -4.95 kB  Pullay stress =        0.00 kB
 VOLUME and BASIS-vectors are now :
 -----------------------------------------------------------------------------
  energy-cutoff  :      600.00
  volume of cell :      342.48
      direct lattice vectors                 reciprocal lattice vectors
     4.674394216  0.000153825 -0.000646771     0.213932926  0.056750437  0.024059994
    -2.204581268  8.310848559 -0.000489210     0.000001058  0.120327072  0.036262800
    -0.286704038 -2.656891915  8.816095941     0.000015695  0.000010840  0.113432670
  length of vectors
     4.674394263  8.598277884  9.212210456     0.222636008  0.125672570  0.113432672

VASP's OUTCAR for polymorph S10, relaxed in r2SCAN+D4
  FREE ENERGIE OF THE ION-ELECTRON SYSTEM (eV)
  ---------------------------------------------------
  free  energy   TOTEN  =      -592.34153443 eV
  energy  without entropy=     -592.34153443  energy(sigma->0) =     -592.34153443
  Edisp (eV):   -2.68107
  in kB      -5.67106    -5.54156    -5.71281    -0.08112     0.09145     0.02754
  external pressure =       -5.64 kB  Pullay stress =        0.00 kB
 VOLUME and BASIS-vectors are now :
 -----------------------------------------------------------------------------
  energy-cutoff  :      600.00
  volume of cell :      344.87
      direct lattice vectors                 reciprocal lattice vectors
     4.686458676 -0.000678952 -0.002510202     0.213401853  0.056679998  0.024093808
    -2.211752261  8.327598637 -0.000674108     0.000036783  0.120095335  0.036190403
    -0.290481911 -2.663197313  8.837930222     0.000060614  0.000025259  0.113158268
  length of vectors
     4.686459397  8.616307073  9.235042517     0.222111423  0.125429806  0.113158287

VASP's OUTCAR for polymorph S10, relaxed in r2SCAN+rVV10
  FREE ENERGIE OF THE ION-ELECTRON SYSTEM (eV)
  ---------------------------------------------------
  free  energy   TOTEN  =      -586.14747323 eV
  energy  without entropy=     -586.14747323  energy(sigma->0) =     -586.14747323
  in kB      -4.96366    -4.92027    -5.16023    -0.04468     0.12919     0.00379
  external pressure =       -5.01 kB  Pullay stress =        0.00 kB
 VOLUME and BASIS-vectors are now :
 -----------------------------------------------------------------------------
  energy-cutoff  :      600.00
  volume of cell :      344.60
      direct lattice vectors                 reciprocal lattice vectors
     4.683529066 -0.000408162 -0.000862110     0.213523569  0.056678654  0.024021302
    -2.209889047  8.326009215 -0.001814864     0.000017131  0.120117997  0.036195719
    -0.287348632 -2.663132237  8.837924415     0.000020832  0.000030195  0.113158515
  length of vectors
     4.683529163  8.614292910  9.234920168     0.222220178  0.125453033  0.113158521

VASP's OUTCAR for polymorph S27, relaxed in r2SCAN+D3(BJ)
  FREE ENERGIE OF THE ION-ELECTRON SYSTEM (eV)
  ---------------------------------------------------
  free  energy   TOTEN  =      -593.15551362 eV
  energy  without entropy=     -593.15551314  energy(sigma->0) =     -593.15551338
 Edisp (eV)   -3.54722
  in kB      -7.08683    -8.48839    -3.29281    -0.20791     0.47794     0.31135
  external pressure =       -6.29 kB  Pullay stress =        0.00 kB
 VOLUME and BASIS-vectors are now :
 -----------------------------------------------------------------------------
  energy-cutoff  :      600.00
  volume of cell :      335.19
      direct lattice vectors                 reciprocal lattice vectors
     6.533653047  0.003247685 -0.040436648     0.152693161 -0.005140307 -0.058673436
     0.209399409  6.607537266 -0.033932037    -0.000069006  0.151349670  0.001005940
     2.974858544 -0.050128730  7.746235136     0.000796782  0.000636147  0.128793092
  length of vectors
     6.533778984  6.610941553  8.297978973     0.163658780  0.151353028  0.128797128

VASP's OUTCAR for polymorph S27, relaxed in r2SCAN+D4
  FREE ENERGIE OF THE ION-ELECTRON SYSTEM (eV)
  ---------------------------------------------------
  free  energy   TOTEN  =      -592.36061643 eV
  energy  without entropy=     -592.36061618  energy(sigma->0) =     -592.36061631
  Edisp (eV):   -2.73389
  in kB      -7.54358   -10.08955    -5.06764    -0.34487     0.38304     0.31309
  external pressure =       -7.57 kB  Pullay stress =        0.00 kB
 VOLUME and BASIS-vectors are now :
 -----------------------------------------------------------------------------
  energy-cutoff  :      600.00
  volume of cell :      337.56
      direct lattice vectors                 reciprocal lattice vectors
     6.544638403  0.007688947 -0.044930386     0.152401724 -0.005224624 -0.058445921
     0.214216605  6.629162894 -0.034012758    -0.000170377  0.150859241  0.000999221
     2.974584221 -0.048044002  7.760725949     0.000881576  0.000630920  0.128519934
  length of vectors
     6.544797146  6.632710328  8.311397402     0.163308015  0.150862647  0.128524506

VASP's OUTCAR for polymorph S27, relaxed in r2SCAN+rVV10
  FREE ENERGIE OF THE ION-ELECTRON SYSTEM (eV)
  ---------------------------------------------------
  free  energy   TOTEN  =      -586.16890444 eV
  energy  without entropy=     -586.16890380  energy(sigma->0) =     -586.16890412
  in kB      -7.95638   -10.08888    -5.75197    -0.34958     0.41009     0.31235
  external pressure =       -7.93 kB  Pullay stress =        0.00 kB
 VOLUME and BASIS-vectors are now :
 -----------------------------------------------------------------------------
  energy-cutoff  :      600.00
  volume of cell :      337.64
      direct lattice vectors                 reciprocal lattice vectors
     6.547030153  0.007335616 -0.044894389     0.152346352 -0.005246673 -0.058411098
     0.213936396  6.623845864 -0.036991630    -0.000161846  0.150980886  0.001067542
     2.975734380 -0.051720389  7.765881042     0.000879940  0.000688844  0.128435802
  length of vectors
     6.547188186  6.627403050  8.316644663     0.163244586  0.150984746  0.128440663

VASP's OUTCAR for polymorph S4, relaxed in r2SCAN+D3(BJ)
  FREE ENERGIE OF THE ION-ELECTRON SYSTEM (eV)
  ---------------------------------------------------
  free  energy   TOTEN  =      -593.13672215 eV
  energy  without entropy=     -593.13672215  energy(sigma->0) =     -593.13672215
 Edisp (eV)   -3.49666
  in kB      -4.70995    -4.79304    -4.39523     0.10534    -0.22886    -0.16541
  external pressure =       -4.63 kB  Pullay stress =        0.00 kB
 VOLUME and BASIS-vectors are now :
 -----------------------------------------------------------------------------
  energy-cutoff  :      600.00
  volume of cell :      339.93
      direct lattice vectors                 reciprocal lattice vectors
     4.718558114 -0.000668603  0.000715203     0.211919956 -0.055899366  0.008387811
     2.141926336  8.120613827  0.002412201     0.000022609  0.123147547 -0.034036085
     0.295619700  2.451930245  8.871639602    -0.000017090 -0.000028977  0.112727314
  length of vectors
     4.718558215  8.398346455  9.208981603     0.219328890  0.127764526  0.112727319

VASP's OUTCAR for polymorph S4, relaxed in r2SCAN+D4
  FREE ENERGIE OF THE ION-ELECTRON SYSTEM (eV)
  ---------------------------------------------------
  free  energy   TOTEN  =      -592.36400576 eV
  energy  without entropy=     -592.36400576  energy(sigma->0) =     -592.36400576
  Edisp (eV):   -2.70212
  in kB      -5.64350    -5.59399    -5.75624     0.00381    -0.07455    -0.04073
  external pressure =       -5.66 kB  Pullay stress =        0.00 kB
 VOLUME and BASIS-vectors are now :
 -----------------------------------------------------------------------------
  energy-cutoff  :      600.00
  volume of cell :      342.26
      direct lattice vectors                 reciprocal lattice vectors
     4.729506735 -0.000277916  0.001517112     0.211432588 -0.055811433  0.008333119
     2.147571527  8.136211482  0.003242006     0.000018114  0.122916074 -0.033953459
     0.298014466  2.457114890  8.895244347    -0.000036067 -0.000035280  0.112430575
  length of vectors
     4.729506987  8.414868463  9.233179203     0.218833489  0.127519407  0.112430586

VASP's OUTCAR for polymorph S4, relaxed in r2SCAN+rVV10
  FREE ENERGIE OF THE ION-ELECTRON SYSTEM (eV)
  ---------------------------------------------------
  free  energy   TOTEN  =      -586.17214280 eV
  energy  without entropy=     -586.17214280  energy(sigma->0) =     -586.17214280
  in kB      -5.18550    -5.41096    -5.38474    -0.10165    -0.09752     0.05844
  external pressure =       -5.33 kB  Pullay stress =        0.00 kB
 VOLUME and BASIS-vectors are now :
 -----------------------------------------------------------------------------
  energy-cutoff  :      600.00
  volume of cell :      342.17
      direct lattice vectors                 reciprocal lattice vectors
     4.727883619 -0.000400687  0.001235966     0.211504186 -0.055819748  0.008461036
     2.148003554  8.138539361 -0.002426042     0.000019292  0.122856954 -0.033967332
     0.293087881  2.458300534  8.891630533    -0.000029395  0.000041280  0.112454868
  length of vectors
     4.727883798  8.417229240  9.229855663     0.218909694  0.127466118  0.112454879

VASP's OUTCAR for polymorph S5, relaxed in r2SCAN+D3(BJ)
  FREE ENERGIE OF THE ION-ELECTRON SYSTEM (eV)
  ---------------------------------------------------
  free  energy   TOTEN  =      -593.12242058 eV
  energy  without entropy=     -593.12242058  energy(sigma->0) =     -593.12242058
 Edisp (eV)   -3.50289
  in kB      -6.43444    -6.99118    -7.51765    -0.08558     0.07211     0.11359
  external pressure =       -6.98 kB  Pullay stress =        0.00 kB
 VOLUME and BASIS-vectors are now :
 -----------------------------------------------------------------------------
  energy-cutoff  :      600.00
  volume of cell :      339.32
      direct lattice vectors                 reciprocal lattice vectors
     4.699677149 -0.001357881 -0.000056306     0.212763712 -0.058871495  0.012370321
     2.255693271  8.152177860  0.000098829     0.000035014  0.122657349 -0.035498948
     0.194280627  2.562963099  8.855841632     0.000001352 -0.000001743  0.112920290
  length of vectors
     4.699677346  8.458496084  9.221304453     0.221104670  0.127691041  0.112920290

VASP's OUTCAR for polymorph S5, relaxed in r2SCAN+D4
  FREE ENERGIE OF THE ION-ELECTRON SYSTEM (eV)
  ---------------------------------------------------
  free  energy   TOTEN  =      -592.34547746 eV
  energy  without entropy=     -592.34547746  energy(sigma->0) =     -592.34547746
  Edisp (eV):   -2.70802
  in kB      -5.83356    -6.05929    -6.66444    -0.02811    -0.01333     0.04608
  external pressure =       -6.19 kB  Pullay stress =        0.00 kB
 VOLUME and BASIS-vectors are now :
 -----------------------------------------------------------------------------
  energy-cutoff  :      600.00
  volume of cell :      341.30
      direct lattice vectors                 reciprocal lattice vectors
     4.709285735 -0.001529168  0.002794913     0.212320096 -0.058759979  0.012217731
     2.260012960  8.166532038  0.001561980     0.000060785  0.122440953 -0.035429304
     0.199956083  2.567595452  8.873755642    -0.000066884 -0.000003045  0.112694245
  length of vectors
     4.709286813  8.473482551  9.239917101     0.220639596  0.127463823  0.112694265

VASP's OUTCAR for polymorph S5, relaxed in r2SCAN+rVV10
  FREE ENERGIE OF THE ION-ELECTRON SYSTEM (eV)
  ---------------------------------------------------
  free  energy   TOTEN  =      -586.15681388 eV
  energy  without entropy=     -586.15681388  energy(sigma->0) =     -586.15681388
  in kB      -5.61838    -5.90372    -5.84146     0.01576    -0.04069     0.04793
  external pressure =       -5.79 kB  Pullay stress =        0.00 kB
 VOLUME and BASIS-vectors are now :
 -----------------------------------------------------------------------------
  energy-cutoff  :      600.00
  volume of cell :      341.26
      direct lattice vectors                 reciprocal lattice vectors
     4.710570034  0.001355405 -0.000837177     0.212307632 -0.058777291  0.012304492
     2.260932139  8.166632049 -0.000052042    -0.000041533  0.122460771 -0.035428286
     0.196417021  2.566693016  8.871754279     0.000020034 -0.000004828  0.112718232
  length of vectors
     4.710570303  8.473823999  9.237668357     0.220637034  0.127482570  0.112718234

VASP's OUTCAR for polymorph S24, relaxed in r2SCAN+D3(BJ)
  FREE ENERGIE OF THE ION-ELECTRON SYSTEM (eV)
  ---------------------------------------------------
  free  energy   TOTEN  =      -593.14309955 eV
  energy  without entropy=     -593.14298413  energy(sigma->0) =     -593.14304184
 Edisp (eV)   -3.56439
  in kB      -5.10139    -4.85907    -5.07067     0.06301    -0.04404     0.09620
  external pressure =       -5.01 kB  Pullay stress =        0.00 kB
 VOLUME and BASIS-vectors are now :
 -----------------------------------------------------------------------------
  energy-cutoff  :      600.00
  volume of cell :      333.64
      direct lattice vectors                 reciprocal lattice vectors
     4.557041178  0.000925640 -0.001224829     0.219434391  0.061606419  0.023333154
    -2.256197641  8.035205837  0.002875634    -0.000015787  0.124435252  0.035302077
    -0.243102770 -2.584681525  9.110559185     0.000029506 -0.000030994  0.109754741
  length of vectors
     4.557041437  8.345955243  9.473223644     0.229109665  0.129345927  0.109754749

VASP's OUTCAR for polymorph S24, relaxed in r2SCAN+D4
  FREE ENERGIE OF THE ION-ELECTRON SYSTEM (eV)
  ---------------------------------------------------
  free  energy   TOTEN  =      -592.34204568 eV
  energy  without entropy=     -592.34199662  energy(sigma->0) =     -592.34202115
  Edisp (eV):   -2.74223
  in kB      -6.69789    -6.46583    -7.17056     0.06449     0.31533    -0.12542
  external pressure =       -6.78 kB  Pullay stress =        0.00 kB
 VOLUME and BASIS-vectors are now :
 -----------------------------------------------------------------------------
  energy-cutoff  :      600.00
  volume of cell :      336.09
      direct lattice vectors                 reciprocal lattice vectors
     4.564369408  0.000506211  0.002200745     0.219070189  0.061490248  0.023448198
    -2.259676699  8.051959264 -0.003802969    -0.000030715  0.124201350  0.035135077
    -0.252680889 -2.587114771  9.145145335    -0.000052731  0.000036851  0.109356602
  length of vectors
     4.564369967  8.363025843  9.507402046     0.228741374  0.129075365  0.109356620

VASP's OUTCAR for polymorph S24, relaxed in r2SCAN+rVV10
  FREE ENERGIE OF THE ION-ELECTRON SYSTEM (eV)
  ---------------------------------------------------
  free  energy   TOTEN  =      -586.14757438 eV
  energy  without entropy=     -586.14748269  energy(sigma->0) =     -586.14752854
  in kB      -5.90529    -6.10777    -6.46830     0.01035    -0.03006    -0.04567
  external pressure =       -6.16 kB  Pullay stress =        0.00 kB
 VOLUME and BASIS-vectors are now :
 -----------------------------------------------------------------------------
  energy-cutoff  :      600.00
  volume of cell :      336.20
      direct lattice vectors                 reciprocal lattice vectors
     4.564960071  0.000235927 -0.003658447     0.219075534  0.061481666  0.023390304
    -2.261276307  8.055443710  0.005481669     0.000021761  0.124121839  0.035156884
    -0.249375739 -2.589260999  9.141574275     0.000087661 -0.000049824  0.109378628
  length of vectors
     4.564961543  8.366813847  9.504464267     0.228738259  0.129004798  0.109378675

VASP's OUTCAR for polymorph S70, relaxed in r2SCAN+D3(BJ)
  FREE ENERGIE OF THE ION-ELECTRON SYSTEM (eV)
  ---------------------------------------------------
  free  energy   TOTEN  =      -592.95203795 eV
  energy  without entropy=     -592.93070126  energy(sigma->0) =     -592.94136960
 Edisp (eV)   -3.56284
  in kB      -5.12095    -5.37835    -4.93310    -0.08587    -0.37380    -0.04099
  external pressure =       -5.14 kB  Pullay stress =        0.00 kB
 VOLUME and BASIS-vectors are now :
 -----------------------------------------------------------------------------
  energy-cutoff  :      600.00
  volume of cell :      333.76
      direct lattice vectors                 reciprocal lattice vectors
     4.525994333  0.001155643  0.000295465     0.220946248 -0.000889574 -0.001486261
     0.019148775  4.751076563  0.002972166    -0.000052670  0.210489127 -0.016469279
     0.109302326  1.214503558 15.521871835    -0.000004196 -0.000040288  0.064428401
  length of vectors
     4.525994490  4.751116081 15.569697208     0.220953038  0.211132453  0.064428414

VASP's OUTCAR for polymorph S70, relaxed in r2SCAN+D4
  FREE ENERGIE OF THE ION-ELECTRON SYSTEM (eV)
  ---------------------------------------------------
  free  energy   TOTEN  =      -592.15383722 eV
  energy  without entropy=     -592.13154868  energy(sigma->0) =     -592.14269295
  Edisp (eV):   -2.74401
  in kB      -4.98046    -5.11122    -4.87171    -0.19388    -0.29570    -0.04292
  external pressure =       -4.99 kB  Pullay stress =        0.00 kB
 VOLUME and BASIS-vectors are now :
 -----------------------------------------------------------------------------
  energy-cutoff  :      600.00
  volume of cell :      335.93
      direct lattice vectors                 reciprocal lattice vectors
     4.535119049  0.002245923 -0.000389548     0.220501688 -0.000879408 -0.001462631
     0.019018713  4.766779443  0.001172199    -0.000105299  0.209789690 -0.016363081
     0.107913473  1.212128377 15.539902329     0.000005535 -0.000015847  0.064351666
  length of vectors
     4.535119622  4.766817528 15.587477824     0.220508292  0.210426889  0.064351669

VASP's OUTCAR for polymorph S70, relaxed in r2SCAN+rVV10
  FREE ENERGIE OF THE ION-ELECTRON SYSTEM (eV)
  ---------------------------------------------------
  free  energy   TOTEN  =      -585.96592509 eV
  energy  without entropy=     -585.94427563  energy(sigma->0) =     -585.95510036
  in kB      -4.18639    -3.66598    -4.63877     0.06545     0.01796     0.11451
  external pressure =       -4.16 kB  Pullay stress =        0.00 kB
 VOLUME and BASIS-vectors are now :
 -----------------------------------------------------------------------------
  energy-cutoff  :      600.00
  volume of cell :      335.87
      direct lattice vectors                 reciprocal lattice vectors
     4.534915785  0.000110315  0.000655889     0.220511503 -0.000962430 -0.001507606
     0.020805597  4.762368649  0.002937936    -0.000002723  0.209989729 -0.016488959
     0.111659835  1.221220027 15.552428168    -0.000009299 -0.000039628  0.064301820
  length of vectors
     4.534915834  4.762415002 15.600700888     0.220518757  0.210636113  0.064301833

VASP's OUTCAR for polymorph S7, relaxed in r2SCAN+D3(BJ)
  FREE ENERGIE OF THE ION-ELECTRON SYSTEM (eV)
  ---------------------------------------------------
  free  energy   TOTEN  =      -593.09416345 eV
  energy  without entropy=     -593.09416345  energy(sigma->0) =     -593.09416345
 Edisp (eV)   -3.47367
  in kB      -5.75222    -5.91738    -5.90353    -0.37355    -0.11463    -0.47108
  external pressure =       -5.86 kB  Pullay stress =        0.00 kB
 VOLUME and BASIS-vectors are now :
 -----------------------------------------------------------------------------
  energy-cutoff  :      600.00
  volume of cell :      342.11
      direct lattice vectors                 reciprocal lattice vectors
     4.698163411 -0.001474570  0.005667935     0.212817945 -0.060042581  0.010229815
     2.326662807  8.246471912 -0.001577623     0.000079420  0.121235012 -0.034290496
     0.280077288  2.496864869  8.828384613    -0.000136618  0.000060213  0.113258310
  length of vectors
     4.698167061  8.568410664  9.178951593     0.221362233  0.125991160  0.113258408

VASP's OUTCAR for polymorph S7, relaxed in r2SCAN+D4
  FREE ENERGIE OF THE ION-ELECTRON SYSTEM (eV)
  ---------------------------------------------------
  free  energy   TOTEN  =      -592.32816734 eV
  energy  without entropy=     -592.32816734  energy(sigma->0) =     -592.32816734
  Edisp (eV):   -2.68544
  in kB      -5.98296    -6.24252    -6.33250    -0.06573     0.03678    -0.13462
  external pressure =       -6.19 kB  Pullay stress =        0.00 kB
 VOLUME and BASIS-vectors are now :
 -----------------------------------------------------------------------------
  energy-cutoff  :      600.00
  volume of cell :      344.59
      direct lattice vectors                 reciprocal lattice vectors
     4.709417866 -0.001492549  0.004908553     0.212310828 -0.059903928  0.010223632
     2.332210970  8.265117143 -0.003976881     0.000073951  0.120953111 -0.034172425
     0.279288106  2.500357128  8.850604739    -0.000117715  0.000087571  0.112965605
  length of vectors
     4.709420661  8.587862669  9.201249473     0.220836797  0.125687769  0.112965700
